# Powder patterns and thermal motion: KRb4Mg9Au4H27, polymorph S8

DFT here is VASP in r²SCAN+rVV10.

The nominal charges in KRb4Mg9Au4H27 are K +1, Rb +1, Mg +2, Au +1 and H -1.

Conventional cell of polymorph S8 at 300 K, from DFT's static cell and the learned potential's expansion by zero-point and thermal motion together
| Space group | a (Å) | b | c | α (°) | β | γ |
| --- | --- | --- | --- | --- | --- | --- |
| P1 | 8.918 | 9.331 | 9.620 | 96.1 | 114.9 | 101.4 |

Its highest X-ray peaks from 2θ = 3.1° to 70°, simulated for a wavelength of 1.5406 Å and lines 0.12° wide, each given by the reflection that adds the most at its top, and how far the learned potential's own cell would shift that
| h k l | d (Å) | 2θ (°) | Peak's height (highest = 100) | Shift in 2θ (°) |
| --- | --- | --- | --- | --- |
| 0 1 0 | 8.936 | 9.89 | 100 | −0.09 |
| 0 0 1 | 8.523 | 10.37 | 86 | 0.01 |
| 0 1 1 | 5.600 | 15.81 | 41 | −0.01 |
| 0 3 −1 | 3.020 | 29.56 | 23 | −0.34 |
| 0 1 −3 | 2.891 | 30.90 | 24 | −0.06 |
| 3 −1 0 | 2.695 | 33.22 | 26 | 0.05 |

Mean square displacements in S8 at 300 K, in the learned potential (Å²)
| H | Mg | K | Rb | Au |
| --- | --- | --- | --- | --- |
| 0.0371 | 0.0163 | 0.0333 | 0.0326 | 0.0249 |

Limits and warnings
Texture, absorption, anomalous scattering and diffuse scattering are left out.
In S8 48% of the rms force at 600 K isn't harmonic, so its values at that temperature and above are rough.
For Mg in S8 46% of the rms force isn't harmonic at 100 K, so that element's motion is rough from there.
No separate long-range electric term is added to the phonons, so the splitting of longitudinal from transverse optical modes is missing at Γ and rough near it.
Ordinary hydrogen gives neutrons a large incoherent background, and the deuteride's strengths would differ.
